# A shear to the peak of the stress for F1-1: MgHg2B12O21

Its self-consistent runs, the preliminary ones and those for corrections included. Energies and band edges depend on the cutoff and k-points, and different programs and functionals share no zero. A gap that is reported also takes in k-points off these meshes
| Program | Functional | Cutoff (eV) | Cell | Å³/atom | k-points | Energy (eV) | Band edges on its mesh (eV) | Pressure (GPa) | Largest force (eV/Å) |
| --- | --- | --- | --- | --- | --- | --- | --- | --- | --- |
| Our DFT code | r2scan+rvv10 | 500 | Mg1Hg2B12O21 | 10.572 | 19 | −43415.85141 | 4.0962 6.8388 | −0.004 | 0.0048 |
| Our DFT code | r2scan+rvv10 | 500 | Mg1Hg2B12O21 | 10.572 | 58 | −43415.85138 | 4.0962 6.8389 | −0.003 | 0.0045 |
| Our DFT code | r2scan+rvv10 | 500 | Mg1Hg2B12O21 | 10.572 | 23 | −43415.84557 | 4.0902 6.8329 | 0.099 | 0.0027 |
| Our DFT code | r2scan+rvv10 | 500 | Mg1Hg2B12O21 | 10.677 | 23 | −43415.83612 | 3.9805 6.7177 | −0.561 | 0.0010 |
| Our DFT code | r2scan+rvv10 | 500 | Mg1Hg2B12O21 | 10.677 | 23 | −43415.83538 | 3.9643 6.6708 | −0.582 | 0.0017 |
| Our DFT code | r2scan+rvv10 | 500 | Mg1Hg2B12O21 | 10.677 | 23 | −43415.83566 | 3.9361 6.6725 | −0.463 | 0.0008 |
| Our DFT code | r2scan+rvv10 | 500 | Mg1Hg2B12O21 | 10.572 | 23 | −43415.84202 | 4.0973 6.8347 | 0.266 | 0.0020 |
| Our DFT code | r2scan+rvv10 | 500 | Mg1Hg2B12O21 | 10.572 | 23 | −43415.84140 | 4.0931 6.8564 | 0.310 | 0.0018 |
| Our DFT code | r2scan+rvv10 | 500 | Mg1Hg2B12O21 | 10.596 | 23 | −43415.84653 | 4.0696 6.8045 | −0.002 | 0.0007 |
| Our DFT code | r2scan+rvv10 | 500 | Mg1Hg2B12O21 | 10.597 | 23 | −43415.84653 | 4.0676 6.8034 | −0.001 | 0.0023 |
| Our DFT code | r2scan+rvv10 | 500 | Mg1Hg2B12O21 | 10.672 | 23 | −43415.77756 | 3.9809 6.6978 | 0.045 | 0.0019 |
| Our DFT code | r2scan+rvv10 | 500 | Mg1Hg2B12O21 | 10.684 | 23 | −43415.77765 | 3.9646 6.6801 | 0.002 | 0.0014 |
| Our DFT code | r2scan+rvv10 | 500 | Mg1Hg2B12O21 | 10.802 | 23 | −43415.57255 | 3.8256 6.5265 | 0.081 | 0.0012 |
| Our DFT code | r2scan+rvv10 | 500 | Mg1Hg2B12O21 | 10.824 | 23 | −43415.57251 | 3.7985 6.4962 | 0.005 | 0.0018 |
| Our DFT code | r2scan+rvv10 | 500 | Mg1Hg2B12O21 | 10.964 | 23 | −43415.25654 | 3.6361 6.3235 | 0.083 | 0.0011 |
| Our DFT code | r2scan+rvv10 | 500 | Mg1Hg2B12O21 | 10.968 | 23 | −43415.25673 | 3.6277 6.3126 | 0.029 | 0.0021 |
| Our DFT code | r2scan+rvv10 | 500 | Mg1Hg2B12O21 | 10.970 | 23 | −43415.25710 | 3.6226 6.3083 | 0.000 | 0.0016 |
| Our DFT code | r2scan+rvv10 | 500 | Mg1Hg2B12O21 | 11.117 | 23 | −43414.84429 | 3.4676 6.1341 | 0.123 | 0.0040 |
| Our DFT code | r2scan+rvv10 | 500 | Mg1Hg2B12O21 | 11.133 | 23 | −43414.84732 | 3.4495 6.1197 | 0.051 | 0.0104 |
| Our DFT code | r2scan+rvv10 | 500 | Mg1Hg2B12O21 | 11.150 | 23 | −43414.84944 | 3.4361 6.1107 | 0.018 | 0.0056 |
| Our DFT code | r2scan+rvv10 | 500 | Mg1Hg2B12O21 | 11.171 | 23 | −43414.85176 | 3.4190 6.0991 | −0.015 | 0.0048 |
| Our DFT code | r2scan+rvv10 | 500 | Mg1Hg2B12O21 | 11.374 | 23 | −43414.38202 | 3.2750 5.9700 | 0.306 | 0.0048 |
| Our DFT code | r2scan+rvv10 | 500 | Mg1Hg2B12O21 | 11.577 | 23 | −43414.42069 | 3.0916 5.9253 | 0.078 | 0.0033 |
| Our DFT code | r2scan+rvv10 | 500 | Mg1Hg2B12O21 | 11.603 | 23 | −43414.42326 | 3.0663 5.9019 | 0.038 | 0.0043 |
| Our DFT code | r2scan+rvv10 | 500 | Mg1Hg2B12O21 | 11.627 | 23 | −43414.42673 | 3.0442 5.8913 | 0.002 | 0.0052 |
| Our DFT code | r2scan+rvv10 | 500 | Mg1Hg2B12O21 | 12.094 | 23 | −43413.97297 | 2.7243 5.6311 | −0.458 | 0.0096 |
| Our DFT code | r2scan+rvv10 | 500 | Mg1Hg2B12O21 | 11.709 | 23 | −43413.90257 | 3.0623 5.8304 | 0.434 | 0.0107 |
| Our DFT code | r2scan+rvv10 | 500 | Mg1Hg2B12O21 | 11.903 | 23 | −43413.94745 | 2.8866 5.7200 | 0.023 | 0.0096 |
| Our DFT code | r2scan+rvv10 | 500 | Mg1Hg2B12O21 | 11.917 | 23 | −43413.94549 | 2.8745 5.7109 | 0.002 | 0.0117 |
| Our DFT code | r2scan+rvv10 | 500 | Mg1Hg2B12O21 | 11.939 | 23 | −43413.93200 | 2.8552 5.6805 | −0.008 | 0.0036 |
| Our DFT code | r2scan+rvv10 | 500 | Mg1Hg2B12O21 | 12.255 | 23 | −43413.38629 | 2.6820 5.4335 | −0.211 | 0.0067 |
| Our DFT code | r2scan+rvv10 | 500 | Mg1Hg2B12O21 | 12.234 | 23 | −43413.31283 | 2.7168 5.4036 | −0.188 | 0.0047 |
| Our DFT code | r2scan+rvv10 | 500 | Mg1Hg2B12O21 | 12.202 | 23 | −43413.24586 | 2.7569 5.3979 | −0.284 | 0.0087 |
| Our DFT code | r2scan+rvv10 | 500 | Mg1Hg2B12O21 | 12.147 | 23 | −43413.17683 | 2.8072 5.4086 | −0.461 | 0.0063 |
| Our DFT code | r2scan+rvv10 | 500 | Mg1Hg2B12O21 | 12.033 | 23 | −43413.09162 | 2.8958 5.4694 | −0.632 | 0.0111 |
| Our DFT code | r2scan+rvv10 | 500 | Mg1Hg2B12O21 | 11.795 | 23 | −43412.98160 | 3.0717 5.6391 | −0.643 | 0.0053 |
| Our DFT code | r2scan+rvv10 | 500 | Mg1Hg2B12O21 | 11.479 | 23 | −43412.97622 | 3.1726 5.4229 | −0.456 | 0.0059 |
| Our DFT code | r2scan+rvv10 | 500 | Mg1Hg2B12O21 | 11.270 | 23 | −43412.97830 | 3.3187 5.7055 | 0.275 | 0.0081 |
| Our DFT code | r2scan+rvv10 | 500 | Mg1Hg2B12O21 | 11.283 | 23 | −43413.03100 | 3.2598 5.7586 | 0.688 | 0.0066 |
| Our DFT code | r2scan+rvv10 | 500 | Mg1Hg2B12O21 | 11.309 | 23 | −43413.09118 | 3.2126 5.8065 | 1.241 | 0.0071 |
| Our DFT code | r2scan+rvv10 | 500 | Mg1Hg2B12O21 | 11.332 | 23 | −43413.33857 | 3.2696 6.0331 | 1.894 | 0.0091 |
| Our DFT code | r2scan+rvv10 | 500 | Mg1Hg2B12O21 | 11.390 | 23 | −43413.42622 | 3.1702 5.9743 | 1.856 | 0.0078 |
| Our DFT code | r2scan+rvv10 | 500 | Mg1Hg2B12O21 | 11.551 | 23 | −43413.51309 | 2.9730 5.8315 | 1.599 | 0.0102 |
